# Charges and bonding: Mn2NiHgO6, polymorph F1

The nominal charges in Mn2NiHgO6 are Mn +4, Ni +2, Hg +2 and O -2.

Charges and bonding of Mn2NiHgO6 in polymorph F1
Structure: F1-1 (P-1), 20 atoms, standing for 100% of the weight at 300 K
That share includes any other orderings that were assigned to it
Spins: collinear, with opposed sublattices, the lowest order found in this cell; U − J: Mn 1.8 eV, Ni 3.2 eV, as calculated in VASP for this composition, chosen within the range tried to match HSE06's moment
Method: Bader basins of the density in r²SCAN+U with rVV10, by critic2

Bader charges (e) and basin volumes (Å³), as each element's mean (± is the change with lighter settings and to HSE06, and at least 0.01)
Mn: +1.99 ± 0.02, nominal charge +4, volume 6.7
Ni: +1.36 ± 0.01, nominal charge +2, volume 8.7, sites from +1.31 to +1.40
Hg: +1.14 ± 0.04, nominal charge +2, volume 18.5
O: -1.08 ± 0.01, nominal charge -2, volume 11.6, sites from -1.13 to -1.03
Nominal charges are assumed with the formula, for every polymorph alike, and need not be this structure's oxidation states

Hirshfeld charges (e), as each element's mean
Mn +0.39, Ni +0.29, Hg +0.58, O -0.28

Least density on the line between neighbours (e/Å³), as a mean, with their mean distance and the ELF there
Mn–O: 0.78 at 1.90 Å, ELF 0.23
Hg–O: 0.54 at 2.21 Å, ELF 0.17
Ni–O: 0.45 at 2.06 Å, ELF 0.12
Mn–Ni: 0.20 at 2.76 Å, ELF 0.10
Hg–Hg: 0.19 at 3.03 Å, ELF 0.12

Range of the smooth density's electrostatic energy at the nuclei, among each element's sites (eV; not core levels: no exchange, correlation or one-centre terms)
Mn 0.16, Ni 0.62, Hg 0.00, O 0.61

Moments of 0.1 μB or more, in spheres (radii Mn 0.83 Å, Ni 0.92 Å; the spin outside is missed, so projected moments can be larger)
Mn +2.63, +2.57, +2.57, +2.63; Ni +1.72, -1.67

Wall time and hardware
r²SCAN+rVV10+U, self-consistent (for the charges), in VASP at 600 eV, 20 atoms of F1-1 (P-1), 31 k-points, 128 bands: 699 s on 16 CPU cores (AMD EPYC)
r²SCAN+rVV10+U, ELF of converged orbitals (for the charges), in VASP at 600 eV, 20 atoms of F1-1 (P-1), 31 k-points, 128 bands: 8 s on 16 CPU cores (AMD EPYC)
r²SCAN+U, self-consistent (for the charges' error bars), in VASP at 500 eV, 20 atoms of F1-1 (P-1), 8 k-points, 128 bands: 255 s on 16 CPU cores (AMD EPYC)
HSE06, self-consistent from converged r²SCAN+U orbitals (for the charges' error bars), in VASP at 500 eV, 20 atoms of F1-1 (P-1), 8 k-points, 122 bands: 3309 s on 16 CPU cores (AMD EPYC)
Bader basins in critic2, 20 atoms of F1-1 (P-1), grid 90×100×144: 3.5 s with 16 CPU threads (AMD EPYC)
Hirshfeld charges in critic2, 20 atoms of F1-1 (P-1), grid 90×100×144: 6.6 s with 16 CPU threads (AMD EPYC)
